# A comparison of methods: CaTi2V4O15 (part 1 of 2)

The nominal charges in CaTi2V4O15 are Ca +2, Ti +4, V +5 and O -2.

VASP's OUTCAR for polymorph F1, relaxed in r2SCAN+D3(BJ)
  FREE ENERGIE OF THE ION-ELECTRON SYSTEM (eV)
  ---------------------------------------------------
  free  energy   TOTEN  =      -522.79402794 eV
  energy  without entropy=     -522.79402794  energy(sigma->0) =     -522.79402794
 Edisp (eV)   -3.80213
  in kB      -8.97965    -9.61648    -8.98107    -0.00000    -0.00000    -0.00845
  external pressure =       -9.19 kB  Pullay stress =        0.00 kB
 VOLUME and BASIS-vectors are now :
 -----------------------------------------------------------------------------
  energy-cutoff  :      600.00
  volume of cell :      558.84
      direct lattice vectors                 reciprocal lattice vectors
     0.000000000 -3.629602825 -0.000000000    -0.066805101 -0.275512239 -0.010362002
    -7.485216352  1.814801413  0.004886261    -0.133610201  0.000000000 -0.020724004
     3.190819959  0.000000000-20.571608690    -0.000031736  0.000000000 -0.048615608
  length of vectors
     3.629602825  7.702077115 20.817598712     0.283685189  0.135207878  0.048615618

VASP's OUTCAR for polymorph F1, relaxed in r2SCAN+D4
  FREE ENERGIE OF THE ION-ELECTRON SYSTEM (eV)
  ---------------------------------------------------
  free  energy   TOTEN  =      -522.01500726 eV
  energy  without entropy=     -522.01500726  energy(sigma->0) =     -522.01500726
  Edisp (eV):   -2.99846
  in kB     -20.20128   -20.18852   -19.58226    -0.00000    -0.00000     0.23982
  external pressure =      -19.99 kB  Pullay stress =        0.00 kB
 VOLUME and BASIS-vectors are now :
 -----------------------------------------------------------------------------
  energy-cutoff  :      600.00
  volume of cell :      570.41
      direct lattice vectors                 reciprocal lattice vectors
    -0.000000000 -3.639890715 -0.000000000    -0.066243972 -0.274733523 -0.010480277
    -7.552392919  1.819945358  0.028673491    -0.132487944  0.000000000 -0.020960554
     3.284726330  0.000000000-20.762172492    -0.000182972  0.000000000 -0.048193464
  length of vectors
     3.639890715  7.768633218 21.020400416     0.282801359  0.134135753  0.048193811

VASP's OUTCAR for polymorph F1, relaxed in r2SCAN+rVV10
  FREE ENERGIE OF THE ION-ELECTRON SYSTEM (eV)
  ---------------------------------------------------
  free  energy   TOTEN  =      -508.67648971 eV
  energy  without entropy=     -508.67648971  energy(sigma->0) =     -508.67648971
  in kB      -8.04152    -8.33521    -7.80188     0.00000     0.00000     0.23220
  external pressure =       -8.06 kB  Pullay stress =        0.00 kB
 VOLUME and BASIS-vectors are now :
 -----------------------------------------------------------------------------
  energy-cutoff  :      600.00
  volume of cell :      556.95
      direct lattice vectors                 reciprocal lattice vectors
     0.000000000 -3.629560024  0.000000000    -0.066872152 -0.275515488 -0.010656473
    -7.471214421  1.814780012 -0.036016633    -0.133744305 -0.000000000 -0.021312945
     3.270453820  0.000000000-20.522952954     0.000234714  0.000000000 -0.048688528
  length of vectors
     3.629560024  7.688547887 20.781902371     0.283715049  0.135431831  0.048689094

VASP's OUTCAR for polymorph F3, relaxed in r2SCAN+D3(BJ)
  FREE ENERGIE OF THE ION-ELECTRON SYSTEM (eV)
  ---------------------------------------------------
  free  energy   TOTEN  =      -522.79202732 eV
  energy  without entropy=     -522.79202732  energy(sigma->0) =     -522.79202732
 Edisp (eV)   -4.09640
  in kB     -10.72523   -10.99149   -10.66840    -0.15335    -0.01414    -0.07741
  external pressure =      -10.80 kB  Pullay stress =        0.00 kB
 VOLUME and BASIS-vectors are now :
 -----------------------------------------------------------------------------
  energy-cutoff  :      600.00
  volume of cell :      519.06
      direct lattice vectors                 reciprocal lattice vectors
     5.048633205 -0.006195789 -0.021515527     0.198202122  0.069862402  0.010084069
    -2.402319963  6.812258613  0.022229743     0.000260075  0.146824735  0.018745969
    -0.088733881 -1.927187928 15.095615484     0.000282111 -0.000116640  0.066231168
  length of vectors
     5.048682853  7.223468888 15.218394589     0.210396114  0.148016829  0.066231872

VASP's OUTCAR for polymorph F3, relaxed in r2SCAN+D4
  FREE ENERGIE OF THE ION-ELECTRON SYSTEM (eV)
  ---------------------------------------------------
  free  energy   TOTEN  =      -521.86343432 eV
  energy  without entropy=     -521.86343432  energy(sigma->0) =     -521.86343432
  Edisp (eV):   -3.12574
  in kB     -10.54612   -10.31427   -10.47028     0.07694    -0.03532     0.06970
  external pressure =      -10.44 kB  Pullay stress =        0.00 kB
 VOLUME and BASIS-vectors are now :
 -----------------------------------------------------------------------------
  energy-cutoff  :      600.00
  volume of cell :      525.30
      direct lattice vectors                 reciprocal lattice vectors
     5.064400040 -0.011000385 -0.057282751     0.197735342  0.069997375  0.011187967
    -2.416298559  6.816465895  0.058357361     0.000524365  0.146733811  0.018181157
    -0.193844710 -1.885388759 15.221909128     0.000742103 -0.000299132  0.065667182
  length of vectors
     5.064735935  7.232296427 15.339451882     0.210057299  0.147856825  0.065672056

VASP's OUTCAR for polymorph F3, relaxed in r2SCAN+rVV10
  FREE ENERGIE OF THE ION-ELECTRON SYSTEM (eV)
  ---------------------------------------------------
  free  energy   TOTEN  =      -508.73108192 eV
  energy  without entropy=     -508.73108192  energy(sigma->0) =     -508.73108192
  in kB      -9.11937    -9.18688    -9.15502     0.11225     0.12856    -0.16801
  external pressure =       -9.15 kB  Pullay stress =        0.00 kB
 VOLUME and BASIS-vectors are now :
 -----------------------------------------------------------------------------
  energy-cutoff  :      600.00
  volume of cell :      514.00
      direct lattice vectors                 reciprocal lattice vectors
     5.026446599  0.011885728  0.107687921     0.198501067  0.070233106  0.013095378
    -2.398308802  6.798302808 -0.106836388    -0.000731088  0.147118712  0.017886506
    -0.344559786 -1.829871787 15.036837489    -0.001426781  0.000542293  0.066536645
  length of vectors
     5.027614084  7.209730938 15.151687493     0.210966471  0.148203836  0.066554150

VASP's OUTCAR for polymorph S12, relaxed in r2SCAN+D3(BJ)
  FREE ENERGIE OF THE ION-ELECTRON SYSTEM (eV)
  ---------------------------------------------------
  free  energy   TOTEN  =      -261.58943633 eV
  energy  without entropy=     -261.58943633  energy(sigma->0) =     -261.58943633
 Edisp (eV)   -1.69008
  in kB      -8.50349    -8.34999    -8.22430    -0.00000    -0.00000     0.40248
  external pressure =       -8.36 kB  Pullay stress =        0.00 kB
 VOLUME and BASIS-vectors are now :
 -----------------------------------------------------------------------------
  energy-cutoff  :      600.00
  volume of cell :      313.23
      direct lattice vectors                 reciprocal lattice vectors
    -0.000000000 -5.346237134 -0.000000000    -0.066035533 -0.187047446 -0.040364340
    -7.568665302  2.673118567 -0.004933910    -0.132155279 -0.000000000  0.048455705
    -2.838926792  2.673118567 -7.742724251     0.000084214  0.000000000 -0.129184386
  length of vectors
     5.346237134  8.026847555  8.669189525     0.202427070  0.140758563  0.129184413

VASP's OUTCAR for polymorph S12, relaxed in r2SCAN+D4
  FREE ENERGIE OF THE ION-ELECTRON SYSTEM (eV)
  ---------------------------------------------------
  free  energy   TOTEN  =      -261.24210976 eV
  energy  without entropy=     -261.24210976  energy(sigma->0) =     -261.24210976
  Edisp (eV):   -1.33541
  in kB      -9.05209    -8.85487    -8.44403    -0.00000    -0.00000     0.51515
  external pressure =       -8.78 kB  Pullay stress =        0.00 kB
 VOLUME and BASIS-vectors are now :
 -----------------------------------------------------------------------------
  energy-cutoff  :      600.00
  volume of cell :      314.77
      direct lattice vectors                 reciprocal lattice vectors
    -0.000000000 -5.353795490 -0.000000000    -0.065972517 -0.186783377 -0.040185942
    -7.572034561  2.676897745 -0.011293065    -0.132137114 -0.000000000  0.048418318
    -2.846685355  2.676897745 -7.768811440     0.000192080  0.000000000 -0.128790202
  length of vectors
     5.353795490  8.031289838  8.696196308     0.202126972  0.140728641  0.128790345

VASP's OUTCAR for polymorph S12, relaxed in r2SCAN+rVV10
  FREE ENERGIE OF THE ION-ELECTRON SYSTEM (eV)
  ---------------------------------------------------
  free  energy   TOTEN  =      -254.45389243 eV
  energy  without entropy=     -254.45389243  energy(sigma->0) =     -254.45389243
  in kB      -6.69430    -6.64583    -7.08074     0.00000     0.00000    -0.16558
  external pressure =       -6.81 kB  Pullay stress =        0.00 kB
 VOLUME and BASIS-vectors are now :
 -----------------------------------------------------------------------------
  energy-cutoff  :      600.00
  volume of cell :      312.14
      direct lattice vectors                 reciprocal lattice vectors
    -0.000000000 -5.340095540  0.000000000    -0.066137699 -0.187262567 -0.040421120
    -7.563801416  2.670047770  0.006244875    -0.132168560  0.000000000  0.048560620
    -2.838444901  2.670047770 -7.725461008    -0.000106838 -0.000000000 -0.129402859
  length of vectors
     5.340095540  8.021239677  8.652668509     0.202670499  0.140807181  0.129402904

VASP's OUTCAR for polymorph F2, relaxed in r2SCAN+D3(BJ)
  FREE ENERGIE OF THE ION-ELECTRON SYSTEM (eV)
  ---------------------------------------------------
  free  energy   TOTEN  =      -522.57900271 eV
  energy  without entropy=     -522.57900271  energy(sigma->0) =     -522.57900271
 Edisp (eV)   -3.91525
  in kB      -8.73780    -9.35610    -8.71837     0.00000     0.00000    -0.09821
  external pressure =       -8.94 kB  Pullay stress =        0.00 kB
 VOLUME and BASIS-vectors are now :
 -----------------------------------------------------------------------------
  energy-cutoff  :      600.00
  volume of cell :      541.75
      direct lattice vectors                 reciprocal lattice vectors
     0.000000000 -3.602501316  0.000000000    -0.066647207 -0.277584909 -0.012840148
    -7.502005704  1.801250658 -0.000955908    -0.133294414 -0.000000000 -0.025680295
     3.861872808  0.000000000-20.045177126     0.000006357 -0.000000000 -0.049886087
  length of vectors
     3.602501316  7.715218366 20.413798950     0.285762316  0.135745638  0.049886088

VASP's OUTCAR for polymorph F2, relaxed in r2SCAN+D4
  FREE ENERGIE OF THE ION-ELECTRON SYSTEM (eV)
  ---------------------------------------------------
  free  energy   TOTEN  =      -521.69442291 eV
  energy  without entropy=     -521.69442291  energy(sigma->0) =     -521.69442291
  Edisp (eV):   -3.02069
  in kB      -7.63125    -8.21941    -7.73467     0.00000     0.00000    -0.13340
  external pressure =       -7.86 kB  Pullay stress =        0.00 kB
 VOLUME and BASIS-vectors are now :
 -----------------------------------------------------------------------------
  energy-cutoff  :      600.00
  volume of cell :      544.10
      direct lattice vectors                 reciprocal lattice vectors
    -0.000000000 -3.602714315  0.000000000    -0.066520867 -0.277568498 -0.012823807
    -7.516546156  1.801357157  0.000559004    -0.133041734 -0.000000000 -0.025647613
     3.873409193  0.000000000-20.092515827    -0.000003701 -0.000000000 -0.049770489
  length of vectors
     3.602714315  7.729382513 20.462465419     0.285716200  0.135491340  0.049770489

VASP's OUTCAR for polymorph F2, relaxed in r2SCAN+rVV10
  FREE ENERGIE OF THE ION-ELECTRON SYSTEM (eV)
  ---------------------------------------------------
  free  energy   TOTEN  =      -508.48971642 eV
  energy  without entropy=     -508.48971642  energy(sigma->0) =     -508.48971642
  in kB      -8.01586    -9.05518    -7.96500     0.00000    -0.00000    -0.00186
  external pressure =       -8.35 kB  Pullay stress =        0.00 kB
 VOLUME and BASIS-vectors are now :
 -----------------------------------------------------------------------------
  energy-cutoff  :      600.00
  volume of cell :      540.32
      direct lattice vectors                 reciprocal lattice vectors
    -0.000000000 -3.603136737 -0.000000000    -0.066751644 -0.277535956  0.012757858
    -7.492844876  1.801568369 -0.012519065    -0.133503289  0.000000000  0.025515716
    -3.826268812 -0.000000000-20.019797289     0.000083484  0.000000000 -0.049966512
  length of vectors
     3.603136737  7.706395373 20.382164176     0.285735458  0.135919755  0.049966581

VASP's OUTCAR for polymorph S40, relaxed in r2SCAN+D3(BJ)
  FREE ENERGIE OF THE ION-ELECTRON SYSTEM (eV)
  ---------------------------------------------------
  free  energy   TOTEN  =      -523.01389027 eV
  energy  without entropy=     -523.01389027  energy(sigma->0) =     -523.01389027
 Edisp (eV)   -3.39348
  in kB      -8.27561    -8.26961    -8.33825    -0.15999     0.10268    -0.19533
  external pressure =       -8.29 kB  Pullay stress =        0.00 kB
 VOLUME and BASIS-vectors are now :
 -----------------------------------------------------------------------------
  energy-cutoff  :      600.00
  volume of cell :      623.87
      direct lattice vectors                 reciprocal lattice vectors
     5.324519527 -0.005512811 -0.002335079     0.187888158  0.060652859  0.034173809
    -2.436193814  7.543419645  0.005910863     0.000145814  0.132597727  0.019443578
    -2.091248105 -2.276022104 15.537278895     0.000028182 -0.000041329  0.064359073
  length of vectors
     5.324522893  7.927058419 15.841736985     0.200371102  0.134015788  0.064359093

VASP's OUTCAR for polymorph S40, relaxed in r2SCAN+D4
  FREE ENERGIE OF THE ION-ELECTRON SYSTEM (eV)
  ---------------------------------------------------
  free  energy   TOTEN  =      -522.31749982 eV
  energy  without entropy=     -522.31749982  energy(sigma->0) =     -522.31749982
  Edisp (eV):   -2.68191
  in kB      -8.78111    -8.85618    -8.56897    -0.14497     0.26641    -0.26226
  external pressure =       -8.74 kB  Pullay stress =        0.00 kB
 VOLUME and BASIS-vectors are now :
 -----------------------------------------------------------------------------
  energy-cutoff  :      600.00
  volume of cell :      627.24
      direct lattice vectors                 reciprocal lattice vectors
     5.335057937 -0.008332286 -0.004566391     0.187563332  0.060673972  0.034095280
    -2.444998018  7.549930913  0.014889912     0.000223394  0.132485920  0.019251634
    -2.100673480 -2.260125931 15.578113359     0.000054767 -0.000108848  0.064184219
  length of vectors
     5.335066398  7.935974660 15.880762391     0.200059548  0.133877535  0.064184335

VASP's OUTCAR for polymorph S40, relaxed in r2SCAN+rVV10
  FREE ENERGIE OF THE ION-ELECTRON SYSTEM (eV)
  ---------------------------------------------------
  free  energy   TOTEN  =      -508.74933633 eV
  energy  without entropy=     -508.74933633  energy(sigma->0) =     -508.74933633
  in kB      -7.10513    -7.26281    -7.17934     0.01888     0.09848     0.00904
  external pressure =       -7.18 kB  Pullay stress =        0.00 kB
 VOLUME and BASIS-vectors are now :
 -----------------------------------------------------------------------------
  energy-cutoff  :      600.00
  volume of cell :      620.48
      direct lattice vectors                 reciprocal lattice vectors
     5.313577553  0.008824851  0.011071495     0.188024092  0.060909812  0.034492424
    -2.435870370  7.530425698 -0.019554877    -0.000260751  0.132760449  0.019322538
    -2.111074340 -2.259866122 15.498500689    -0.000134646  0.000123996  0.064522110
  length of vectors
     5.313596416  7.914616734 15.804023328     0.200630984  0.134159477  0.064522370

VASP's OUTCAR for polymorph S26, relaxed in r2SCAN+D3(BJ)
  FREE ENERGIE OF THE ION-ELECTRON SYSTEM (eV)
  ---------------------------------------------------
  free  energy   TOTEN  =      -261.12275678 eV
  energy  without entropy=     -261.12275678  energy(sigma->0) =     -261.12275678
 Edisp (eV)   -1.86705
  in kB      -8.62155    -9.47317    -8.53379    -0.00000     0.00000     0.15217
  external pressure =       -8.88 kB  Pullay stress =        0.00 kB
 VOLUME and BASIS-vectors are now :
 -----------------------------------------------------------------------------
  energy-cutoff  :      600.00
  volume of cell :      286.09
      direct lattice vectors                 reciprocal lattice vectors
     0.000000000 -3.627033491  0.000000000    -0.103258075 -0.275707407 -0.010793699
    -4.840768121  1.813516746 -0.014045439    -0.206516150 -0.000000000 -0.021587398
     1.702724075  0.000000000-16.289134314     0.000178070 -0.000000000 -0.061372003
  length of vectors
     3.627033491  5.169340022 16.377886493     0.294607041  0.207641364  0.061372261

VASP's OUTCAR for polymorph S26, relaxed in r2SCAN+D4
  FREE ENERGIE OF THE ION-ELECTRON SYSTEM (eV)
  ---------------------------------------------------
  free  energy   TOTEN  =      -260.70887436 eV
  energy  without entropy=     -260.70887436  energy(sigma->0) =     -260.70887436
  Edisp (eV):   -1.43753
  in kB      -7.00007    -7.49645    -7.11152    -0.00000     0.00000     0.08459
  external pressure =       -7.20 kB  Pullay stress =        0.00 kB
 VOLUME and BASIS-vectors are now :
 -----------------------------------------------------------------------------
  energy-cutoff  :      600.00
  volume of cell :      288.71
      direct lattice vectors                 reciprocal lattice vectors
     0.000000000 -3.628255343  0.000000000    -0.102658210 -0.275614560 -0.010462948
    -4.867668474  1.814127672 -0.028086365    -0.205316421 -0.000000000 -0.020925896
     1.665109104  0.000000000-16.337376521     0.000352969 -0.000000000 -0.061173363
  length of vectors
     3.628255343  5.194809373 16.422011446     0.294298432  0.206380052  0.061174382

VASP's OUTCAR for polymorph S26, relaxed in r2SCAN+rVV10
  FREE ENERGIE OF THE ION-ELECTRON SYSTEM (eV)
  ---------------------------------------------------
  free  energy   TOTEN  =      -254.03001738 eV
  energy  without entropy=     -254.03001738  energy(sigma->0) =     -254.03001738
  in kB      -8.15437    -8.70541    -7.93023     0.00000    -0.00000     0.15183
  external pressure =       -8.26 kB  Pullay stress =        0.00 kB
 VOLUME and BASIS-vectors are now :
 -----------------------------------------------------------------------------
  energy-cutoff  :      600.00
  volume of cell :      284.36
      direct lattice vectors                 reciprocal lattice vectors
    -0.000000000 -3.627042747 -0.000000000    -0.103851435 -0.275706704 -0.009473571
    -4.821541624  1.813521374  0.076424878    -0.207702870  0.000000000 -0.018947142
     1.485454501 -0.000000000-16.283889521    -0.000974808  0.000000000 -0.061499314
  length of vectors
     3.627042747  5.151889379 16.351502469     0.294769496  0.208565281  0.061507039

VASP's OUTCAR for polymorph S24, relaxed in r2SCAN+D3(BJ)
  FREE ENERGIE OF THE ION-ELECTRON SYSTEM (eV)
  ---------------------------------------------------
  free  energy   TOTEN  =      -261.12701193 eV
  energy  without entropy=     -261.12701193  energy(sigma->0) =     -261.12701193
 Edisp (eV)   -1.85898
  in kB      -8.57333    -9.02631    -8.43125    -0.00000    -0.00000    -0.00961
  external pressure =       -8.68 kB  Pullay stress =        0.00 kB
 VOLUME and BASIS-vectors are now :
 -----------------------------------------------------------------------------
  energy-cutoff  :      600.00
  volume of cell :      287.07
      direct lattice vectors                 reciprocal lattice vectors
    -0.000000000 -3.662552920 -0.000000000    -0.101149285 -0.273033598 -0.029754477
    -4.943114851  1.831276460 -0.000251003    -0.202301772 -0.000000000  0.003556886
    -0.278789517  1.831276460-15.856458872     0.000003202  0.000000000 -0.063065840
  length of vectors
     3.662552920  5.271428456 15.964290934     0.292683877  0.202333038  0.063065840

VASP's OUTCAR for polymorph S24, relaxed in r2SCAN+D4
  FREE ENERGIE OF THE ION-ELECTRON SYSTEM (eV)
  ---------------------------------------------------
  free  energy   TOTEN  =      -260.71137127 eV
  energy  without entropy=     -260.71137127  energy(sigma->0) =     -260.71137127
  Edisp (eV):   -1.42662
  in kB      -8.00577    -8.90204    -8.36961    -0.00000    -0.00000     0.00952
  external pressure =       -8.43 kB  Pullay stress =        0.00 kB
 VOLUME and BASIS-vectors are now :
 -----------------------------------------------------------------------------
  energy-cutoff  :      600.00
  volume of cell :      289.75
      direct lattice vectors                 reciprocal lattice vectors
     0.000000000 -3.662236961 -0.000000000    -0.100553881 -0.273057153 -0.029343690
    -4.968315441  1.831118481 -0.014197201    -0.201287203 -0.000000000  0.004107639
    -0.324994664  1.831118481-15.925758713     0.000179440  0.000000000 -0.062795019
  length of vectors
     3.662236961  5.295031140 16.033976644     0.292459133  0.201329110  0.062795275

VASP's OUTCAR for polymorph S24, relaxed in r2SCAN+rVV10
  FREE ENERGIE OF THE ION-ELECTRON SYSTEM (eV)
  ---------------------------------------------------
  free  energy   TOTEN  =      -254.02656289 eV
  energy  without entropy=     -254.02656289  energy(sigma->0) =     -254.02656289
  in kB      -7.74559    -8.59460    -8.10518    -0.00000    -0.00000     0.07607
  external pressure =       -8.15 kB  Pullay stress =        0.00 kB
 VOLUME and BASIS-vectors are now :
 -----------------------------------------------------------------------------
  energy-cutoff  :      600.00
  volume of cell :      285.36
      direct lattice vectors                 reciprocal lattice vectors
    -0.000000000 -3.664134110 -0.000000000    -0.101739198 -0.272915775 -0.029127715
    -4.924375771  1.832067055  0.034401575    -0.203036673 -0.000000000  0.004974425
    -0.387410920  1.832067055-15.812607428    -0.000441722  0.000000000 -0.063229855
  length of vectors
     3.664134110  5.254248747 15.923099905     0.292715405  0.203097601  0.063231398

VASP's OUTCAR for polymorph S68, relaxed in r2SCAN+D3(BJ)
  FREE ENERGIE OF THE ION-ELECTRON SYSTEM (eV)
  ---------------------------------------------------
  free  energy   TOTEN  =      -261.41898140 eV
  energy  without entropy=     -261.41898140  energy(sigma->0) =     -261.41898140
 Edisp (eV)   -1.69137
  in kB      -8.03101    -8.61588    -8.04391     0.00920     0.34880     0.21452
  external pressure =       -8.23 kB  Pullay stress =        0.00 kB
 VOLUME and BASIS-vectors are now :
 -----------------------------------------------------------------------------
  energy-cutoff  :      600.00
  volume of cell :      312.84
      direct lattice vectors                 reciprocal lattice vectors
     5.332145908  0.008977500  0.006820188     0.187679428 -0.058622110 -0.030470204
     2.352922815  7.528292631  0.008887634    -0.000170479  0.132934756 -0.041700461
     2.031917459  2.449992140  7.801897244    -0.000163870 -0.000100189  0.128248091
  length of vectors
     5.332157827  7.887427635  8.426194316     0.198968723  0.139321954  0.128248235

VASP's OUTCAR for polymorph S68, relaxed in r2SCAN+D4
  FREE ENERGIE OF THE ION-ELECTRON SYSTEM (eV)
  ---------------------------------------------------
  free  energy   TOTEN  =      -261.07507220 eV
  energy  without entropy=     -261.07507220  energy(sigma->0) =     -261.07507220
  Edisp (eV):   -1.33939
  in kB      -8.31092    -9.09637    -8.15169     0.01131     0.47541     0.33229
  external pressure =       -8.52 kB  Pullay stress =        0.00 kB
 VOLUME and BASIS-vectors are now :
 -----------------------------------------------------------------------------
  energy-cutoff  :      600.00
  volume of cell :      314.37
      direct lattice vectors                 reciprocal lattice vectors
     5.340647107  0.011943881  0.008952686     0.187425373 -0.058646749 -0.030416320
     2.360840482  7.536142489  0.016805226    -0.000227186  0.132858090 -0.041721878
     2.039611147  2.460473144  7.823962041    -0.000213976 -0.000218261  0.127936901
  length of vectors
     5.340667966  7.897296614  8.451527894     0.198728116  0.139255301  0.127937266

VASP's OUTCAR for polymorph S68, relaxed in r2SCAN+rVV10
  FREE ENERGIE OF THE ION-ELECTRON SYSTEM (eV)
  ---------------------------------------------------
  free  energy   TOTEN  =      -254.28549008 eV
  energy  without entropy=     -254.28549008  energy(sigma->0) =     -254.28549008
  in kB      -7.16038    -7.08114    -7.12249     0.05748    -0.03971     0.01755
  external pressure =       -7.12 kB  Pullay stress =        0.00 kB
 VOLUME and BASIS-vectors are now :
 -----------------------------------------------------------------------------
  energy-cutoff  :      600.00
  volume of cell :      311.22
      direct lattice vectors                 reciprocal lattice vectors
     5.322516159 -0.005178150 -0.015141128     0.187736486 -0.058662159 -0.030761136
     2.343296936  7.509553680 -0.019644822     0.000010253  0.133050902 -0.041898012
     2.038703789  2.447913663  7.774068797     0.000365670  0.000221962  0.128466983
  length of vectors
     5.322540214  7.866690723  8.401472496     0.199079091  0.139491886  0.128467695
